# Powder patterns and thermal motion: CsRbTlCoCl6, polymorph S432

DFT here is VASP in r²SCAN+rVV10.

The nominal charges in CsRbTlCoCl6 are Cs +1, Rb +1, Tl +1, Co +3 and Cl -1.

Conventional cell of polymorph S432 at 300 K, from DFT's static cell and the learned potential's expansion by zero-point and thermal motion together
| Space group | a (Å) | b | c | α (°) | β | γ |
| --- | --- | --- | --- | --- | --- | --- |
| P1 | 7.319 | 7.385 | 26.738 | 83.2 | 90.3 | 60.6 |

Its highest X-ray peaks from 2θ = 3.1° to 70°, simulated for a wavelength of 1.5406 Å and lines 0.12° wide, each given by the reflection that adds the most at its top, and how far the learned potential's own cell would shift that
| h k l | d (Å) | 2θ (°) | Peak's height (highest = 100) | Shift in 2θ (°) |
| --- | --- | --- | --- | --- |
| 0 1 2 | 6.082 | 14.55 | 86 | 0.02 |
| 1 1 5 | 4.198 | 21.15 | 81 | 0.01 |
| −1 1 1 | 3.711 | 23.96 | 92 | 0.01 |
| 1 2 1 | 3.691 | 24.09 | 90 | 0.13 |
| 2 1 0 | 3.659 | 24.30 | 95 | 0.08 |
| 2 0 4 | 2.789 | 32.07 | 100 | 0.01 |

Mean square displacements in S432 at 300 K, in the learned potential (Å²)
| Cl | Co | Rb | Cs | Tl |
| --- | --- | --- | --- | --- |
| 0.0538 | 0.0340 | 0.0740 | 0.0363 | 0.0348 |

Limits and warnings
Texture, absorption, anomalous scattering and diffuse scattering are left out.
The neutron pattern is the nuclei's alone, with no magnetic lines.
With the force constants interpolated between the supercell's own wave vectors, S432 has imaginary modes down to 0.24i THz, which are left out of any sum that meets them. At q = (1/2, 0, 0) in the conventional cell's reciprocal axes, interpolation gives 0.24i THz, and a supercell that holds that wave vector gives 0.26i THz. So the potential has a weak instability there, and values that hang on the lowest modes are unsure.
In S432 53% of the rms force at 300 K isn't harmonic, so its values at that temperature and above are rough.
For Rb in S432 41% of the rms force isn't harmonic at 100 K, so that element's motion is rough from there.
No separate long-range electric term is added to the phonons, so the splitting of longitudinal from transverse optical modes is missing at Γ and rough near it.
Fluorescence from Co would raise the background at this wavelength (copper Kα₁).


DFT did not finish relaxing S432, so its peaks' angles, and their shifts in the learned potential's cell, are for a cell that
  isn't at DFT's minimum.